# Thermoelectric transport: Ba5MgZnFeAgBr18, polymorph S40

The bands are VASP's, in r²SCAN, with a Hubbard U where the polymorph has one.

The nominal charges in Ba5MgZnFeAgBr18 are Ba +2, Mg +2, Zn +2, Fe +2, Ag +2 and Br -1.

Flat bands
The holes and the electrons of S40 have a mass over 30, so a band's Seebeck coefficient doesn't apply to them.

Spins
U − J is 2.4 eV on Fe d, as fixed by matching HSE06's moment in this compound. For S40: The moments were started parallel, which needn't be the lowest order, and the cell ended with 5.0 μB. That state is kept at every temperature. That parts the two spins' edges by 3 meV for holes and over 1.2 eV for electrons. For S27: The moments were started opposed, as in the lowest of the calculated orders that fit this cell, and the cell ended with 0.0 μB. That state is kept at every temperature. So these orderings differ in spin order too, which may cause some of the differences between their values. Once heat disorders the moments both spins would count alike, which can double a band's effective density of states and add up to (k/e) ln 2 to the size of its Seebeck coefficient.

No power factor or zT
Neither is given for holes and electrons in S40 and S27, since their scattering wasn't calculated.
